# Phonons of SiCl4 in DFT: Be6Si2SeCl24

Calculated with VASP (r²SCAN+rVV10) and phonopy.

## The displacements

| Run | Atom | Displacement (Å) | Energy above the undisplaced cell (meV) | Restoring force over displacement (eV/Å²) | Electronic steps |
| --- | --- | --- | --- | --- | --- |
| 1 | Si 1 | 0.0200 0.0000 0.0000 | 5.17 | 25.615 | 8 |
| 2 | Cl 9 | 0.0200 0.0000 0.0000 | 1.50 | 8.145 | 9 |
| 3 | Cl 10 | 0.0200 0.0000 0.0000 | 1.69 | 7.698 | 9 |
| 4 | Cl 10 | 0.0000 0.0200 0.0000 | 1.62 | 7.365 | 9 |
| 5 | Cl 10 | 0.0000 0.0000 0.0200 | 1.79 | 8.312 | 9 |
| 6 | Si 1 | −0.0200 0.0000 0.0000 | 5.09 | 25.623 | 9 |
| 7 | Cl 9 | −0.0200 0.0000 0.0000 | 1.72 | 7.881 | 9 |
| 8 | Cl 10 | −0.0200 0.0000 0.0000 | 1.45 | 7.945 | 9 |
| 9 | Cl 10 | 0.0000 −0.0200 0.0000 | 1.38 | 7.565 | 9 |
| 10 | Cl 10 | 0.0000 0.0000 −0.0200 | 1.59 | 8.512 | 9 |

## The run that the report quotes

```
DAV:   3    -0.312523796620E+03    0.22616E-02   -0.91023E-02   368   0.669E-01    0.227E-01
DAV:   4    -0.312522997714E+03    0.79891E-03   -0.57004E-03   368   0.212E-01    0.178E-01
DAV:   5    -0.312522998254E+03   -0.53977E-06   -0.87658E-04   400   0.674E-02    0.109E-01
DAV:   6    -0.312523047234E+03   -0.48980E-04   -0.13057E-04   368   0.300E-02    0.359E-02
DAV:   7    -0.312523053914E+03   -0.66802E-05   -0.23622E-05   368   0.142E-02    0.978E-03
DAV:   8    -0.312523051771E+03    0.21430E-05   -0.46967E-06   304   0.657E-03    0.573E-03
DAV:   9    -0.312523051602E+03    0.16911E-06   -0.14258E-06   192   0.329E-03
   1 F= -.31252305E+03 E0= -.31252305E+03  d E =-.791608E-16
```

```
  FREE ENERGIE OF THE ION-ELECTRON SYSTEM (eV)
  ---------------------------------------------------
  free  energy   TOTEN  =      -312.52305160 eV

  energy  without entropy=     -312.52305160  energy(sigma->0) =     -312.52305160
 POSITION                                       TOTAL-FORCE (eV/Angst)
 -----------------------------------------------------------------------------------
      8.92733      1.34381      6.48938         0.510597     -0.000747      0.000631
      6.48938      6.48938      6.48938         0.002371      0.002322      0.001653
      3.80176      3.80176      3.80176        -0.012097      0.002225     -0.004708
      6.48938      8.94733      1.34381         0.000877     -0.001847     -0.002183
      1.34381      6.48938      8.94733        -0.001601      0.004714     -0.001835
      3.80176      1.34381      8.94733        -0.016741      0.007890     -0.002256
      8.94733      3.80176      1.34381         0.008057     -0.001651      0.007884
      1.34381      8.94733      3.80176         0.003646      0.003239      0.003251
      7.78136      2.63579      2.50978         0.003119      0.005869     -0.007406
      2.51240     10.06425      5.01723        -0.007229     -0.008373     -0.007347
      0.12834      7.65797     10.06425         0.006294     -0.007815     -0.006158
      2.63317      4.91868      5.01723         0.009630     -0.008248     -0.006419
      5.37246      5.27391      7.65797         0.005952      0.004251     -0.006292
      2.50978      7.65535      7.78136        -0.005771     -0.006659      0.006130
      2.50978      7.78136      2.63579        -0.005689      0.005108      0.005116
      0.12834      7.77874      4.91868         0.004242      0.005656     -0.006653
      5.37246     10.16280      2.51240         0.005901     -0.004741     -0.005381
     10.06425      0.12834      7.65797        -0.124609      0.097506     -0.094722
      0.22689     10.16280      2.63317         0.005373     -0.005580      0.005641
      4.91868      0.12834      7.77874        -0.002240      0.001474      0.004212
      5.01723      2.51240     10.06425        -0.001832     -0.005971     -0.004734
      7.77874      4.91868      0.12834         0.003944     -0.005729      0.002671
      0.22689      5.27391      7.77874         0.007606      0.004538      0.005810
      7.65797     10.06425      0.12834        -0.006044     -0.007651      0.006040
      7.65535      7.65535      7.65535        -0.006072     -0.005588     -0.007381
      7.65535      7.78136      2.50978        -0.005567      0.006295     -0.005079
      5.27391      7.77874      0.22689         0.005721      0.007118      0.007072
      2.63317      0.22689     10.16280         0.009731      0.006722     -0.006459
      4.91868      5.01723      2.63317        -0.004852     -0.005379      0.006736
      5.27391      7.65797      5.37246         0.004962     -0.005981      0.006166
      2.51240      5.37246     10.16280        -0.005527      0.005406     -0.004518
      7.65797      5.37246      5.27391        -0.006564      0.005634      0.006425
     10.06425      5.01723      2.51240        -0.008964     -0.006026     -0.008965
      2.63579      2.50978      7.78136         0.010190     -0.010031      0.008651
     10.16280      2.63317      0.22689        -0.008168      0.006912      0.005096
      7.78136      2.50978      7.65535        -0.124573      0.094275      0.094153
      2.63579      2.63579      2.63579         0.008941      0.006919      0.007634
      5.01723      2.63317      4.91868        -0.002692      0.003921     -0.003841
      7.77874      0.22689      5.27391        -0.122194     -0.088151     -0.097063
     10.16280      2.51240      5.37246        -0.138125     -0.101824      0.098429
 -----------------------------------------------------------------------------------
    total drift:                               -0.000104      0.000059     -0.000028
```

## Frequencies at the wave vectors that the supercell holds, in THz

Further known sources of error: the phonons' missing dipole–dipole term.
